# More states and competing phases in DFT: Tl2GaRhF6

DFT here is VASP in r²SCAN+rVV10.

S7, as DFT relaxed it:
P21; a 5.631, b 16.678, c 6.784, α 90.0, β 102.4, γ 90.0
Tl 2a 0.633 0.513 0.222
Tl 2a 0.857 0.747 0.528
Tl 2a 0.080 0.069 0.126
Tl 2a 0.859 0.872 0.947
Ga 2a 0.634 0.245 0.958
Ga 2a 0.756 0.989 0.454
Rh 2a 0.267 0.817 0.523
Rh 2a 0.551 0.178 0.448
F 2a 0.051 0.715 0.925
F 2a 0.505 0.177 0.138
F 2a 0.454 0.046 0.434
F 2a 0.062 0.940 0.469
F 2a 0.231 0.816 0.217
F 2a 0.612 0.163 0.757
F 2a 0.608 0.892 0.514
F 2a 0.893 0.096 0.431
F 2a 0.340 0.830 0.837
F 2a 0.829 0.010 0.733
F 2a 0.682 0.977 0.174
F 2a 0.675 0.778 0.160
Tl has 4 to 7 F at 2.51–2.99 Å; Ga has 6 F at 1.84–1.97 Å; Rh has 4 F at 2.04–2.39 Å; Rh–Rh contacts of 2.52 Å; Tl–Rh contacts of 2.59–2.60 Å.

The relaxation of S7 on the coarser k-mesh, printed by the script:
step   energy/eV  volume/Å³  force/(eV/Å)  pressure/GPa  cycles
   1   -707.8779    623.763         0.275         0.699      25
   2  -707.84669    611.364        0.2742         1.799      16
   3  -707.93134    622.324        0.0554        -0.035      15
   4  -707.93374    622.256        0.0293        -0.015      14

VASP's OSZICAR for S7, on the final 4×4×2 k-mesh:
       N       E                     dE             d eps       ncg     rms          rms(c)
DAV:   1    -0.708174527783E+03   -0.70817E+03   -0.80174E+00 14708   0.211E+01    0.486E+00
DAV:   2    -0.707948355227E+03    0.22617E+00   -0.23087E+00 14552   0.125E+01    0.284E+00
DAV:   3    -0.707946585458E+03    0.17698E-02   -0.30879E-01 18440   0.309E+00    0.226E+00
DAV:   4    -0.707946331706E+03    0.25375E-03   -0.54347E-02 19008   0.134E+00    0.224E+00
DAV:   5    -0.707942252174E+03    0.40795E-02   -0.22586E-02 18784   0.959E-01    0.183E+00
DAV:   6    -0.707940947418E+03    0.13048E-02   -0.22143E-02 18424   0.106E+00    0.685E-01
DAV:   7    -0.707936185227E+03    0.47622E-02   -0.11535E-02 17792   0.750E-01    0.117E-01
DAV:   8    -0.707936790222E+03   -0.60499E-03   -0.48876E-03 17976   0.245E-01    0.233E-01
DAV:   9    -0.707936811613E+03   -0.21391E-04   -0.95838E-04 18064   0.886E-02    0.277E-01
DAV:  10    -0.707936871884E+03   -0.60271E-04   -0.23353E-04 13184   0.453E-02    0.337E-01
DAV:  11    -0.707937134484E+03   -0.26260E-03   -0.56034E-05  9816   0.380E-02    0.466E-01
DAV:  12    -0.707936871470E+03    0.26301E-03   -0.39897E-05  9232   0.415E-02    0.356E-01
DAV:  13    -0.707937318940E+03   -0.44747E-03   -0.19736E-04 13840   0.110E-01    0.570E-01
DAV:  14    -0.707937060811E+03    0.25813E-03   -0.29827E-05  9088   0.431E-02    0.428E-01
DAV:  15    -0.707936852599E+03    0.20821E-03   -0.22860E-05  8600   0.240E-02    0.343E-01
DAV:  16    -0.707936619185E+03    0.23341E-03   -0.20420E-05  8688   0.255E-02    0.245E-01
DAV:  17    -0.707936473414E+03    0.14577E-03   -0.16657E-05  8176   0.204E-02    0.177E-01
DAV:  18    -0.707936392258E+03    0.81156E-04   -0.10904E-05  7680   0.195E-02    0.136E-01
DAV:  19    -0.707936224507E+03    0.16775E-03   -0.37986E-05  8736   0.252E-02    0.842E-02
DAV:  20    -0.707936218801E+03    0.57059E-05   -0.99465E-06  7680   0.196E-02
   1 F= -.70793622E+03 E0= -.70793622E+03  d E =-.569863E-52

S10, as DFT relaxed it:
P1; a 5.604, b 8.509, c 13.043, α 86.7, β 85.6, γ 86.1
Tl 0.183 0.749 0.548
Tl 0.744 0.945 0.413
Tl 0.275 0.146 0.581
Tl 0.358 0.498 0.244
Tl 0.235 0.844 0.913
Tl 0.316 0.245 0.955
Tl 0.789 0.989 0.089
Tl 0.258 0.507 0.754
Ga 0.792 0.510 0.005
Ga 0.746 0.016 0.748
Ga 0.689 0.494 0.497
Ga 0.289 0.994 0.252
Rh 0.921 0.612 0.259
Rh 0.771 0.343 0.256
Rh 0.650 0.650 0.748
Rh 0.858 0.378 0.751
F 0.502 0.628 0.414
F 0.889 0.343 0.102
F 0.944 0.819 0.752
F 0.552 0.216 0.744
F 0.848 0.657 0.106
F 0.701 0.319 0.413
F 0.476 0.899 0.728
F 0.022 0.128 0.768
F 0.479 0.477 0.052
F 0.962 0.575 0.417
F 0.663 0.997 0.889
F 0.816 0.039 0.606
F 0.654 0.659 0.905
F 0.899 0.387 0.591
F 0.503 0.817 0.232
F 0.094 0.182 0.273
F 0.683 0.668 0.590
F 0.789 0.348 0.907
F 0.020 0.869 0.248
F 0.570 0.112 0.258
F 0.412 0.429 0.570
F 0.095 0.549 0.947
F 0.270 0.959 0.397
F 0.295 0.033 0.108
Tl has 3 to 8 F at 2.55–3.20 Å; Ga has 6 F at 1.84–1.96 Å; Rh has 3 or 4 F at 2.05–2.32 Å; Rh–Rh contacts of 2.49–2.52 Å; Tl–Rh contacts of 2.57–2.59 Å.

The relaxation of S10 on the coarser k-mesh, printed by the script:
step   energy/eV  volume/Å³  force/(eV/Å)  pressure/GPa  cycles
   1  -707.86685     620.12        0.2809         0.714      20
   2  -707.84276    607.793        0.2944         1.738      13
   3  -707.92455    617.953        0.0721        -0.082      19
   4  -707.92516    617.291        0.0713        -0.008      16
   5  -707.92988    617.789        0.0227         0.075      13

VASP's OSZICAR for S10, on the final 4×3×2 k-mesh:
       N       E                     dE             d eps       ncg     rms          rms(c)
DAV:   1    -0.708143607666E+03   -0.70814E+03   -0.77777E+00  9760   0.193E+01    0.449E+00
DAV:   2    -0.707944914418E+03    0.19869E+00   -0.20798E+00 10112   0.119E+01    0.291E+00
DAV:   3    -0.707948840727E+03   -0.39263E-02   -0.31726E-01 13056   0.321E+00    0.235E+00
DAV:   4    -0.707946247494E+03    0.25932E-02   -0.56159E-02 13024   0.145E+00    0.240E+00
DAV:   5    -0.707941955435E+03    0.42921E-02   -0.18194E-02 13456   0.647E-01    0.204E+00
DAV:   6    -0.707937987942E+03    0.39675E-02   -0.16580E-02 12784   0.741E-01    0.561E-01
DAV:   7    -0.707935692459E+03    0.22955E-02   -0.84312E-03 12704   0.564E-01    0.222E-01
DAV:   8    -0.707936056707E+03   -0.36425E-03   -0.30496E-03 12392   0.301E-01    0.222E-01
DAV:   9    -0.707935933680E+03    0.12303E-03   -0.77421E-04 12464   0.132E-01    0.198E-01
DAV:  10    -0.707935319882E+03    0.61380E-03   -0.44603E-04 11056   0.931E-02    0.736E-02
DAV:  11    -0.707935575741E+03   -0.25586E-03   -0.16068E-04  9824   0.764E-02    0.535E-02
DAV:  12    -0.707935451041E+03    0.12470E-03   -0.36249E-05  6832   0.319E-02    0.153E-02
DAV:  13    -0.707935487625E+03   -0.36584E-04   -0.12085E-05  5912   0.266E-02    0.104E-02
DAV:  14    -0.707935474230E+03    0.13395E-04   -0.62177E-06  5712   0.143E-02    0.199E-03
DAV:  15    -0.707935481877E+03   -0.76466E-05   -0.35777E-06  5584   0.146E-02
   1 F= -.70793548E+03 E0= -.70793548E+03  d E =-.152126E-22

S11, as DFT relaxed it:
P1; a 5.512, b 10.573, c 11.514, α 109.3, β 95.1, γ 90.3
Tl 0.531 0.955 0.204
Tl 0.481 0.065 0.791
Tl 0.969 0.326 0.833
Tl 0.444 0.272 0.208
Tl 0.532 0.244 0.572
Tl 0.498 0.736 0.392
Tl 0.001 0.716 0.119
Tl 0.559 0.727 0.751
Ga 0.091 0.496 0.483
Ga 0.032 0.991 0.493
Ga 0.007 0.013 0.988
Ga 0.480 0.503 0.007
Rh 0.870 0.219 0.292
Rh 0.934 0.813 0.672
Rh 0.126 0.679 0.793
Rh 0.012 0.351 0.167
F 0.243 0.328 0.433
F 0.889 0.648 0.519
F 0.830 0.097 0.420
F 0.210 0.882 0.582
F 0.003 0.047 0.164
F 0.998 0.990 0.815
F 0.134 0.143 0.631
F 0.940 0.837 0.359
F 0.384 0.591 0.528
F 0.794 0.388 0.431
F 0.760 0.956 0.572
F 0.311 0.019 0.421
F 0.157 0.840 0.955
F 0.894 0.191 0.010
F 0.734 0.548 0.928
F 0.498 0.678 0.121
F 0.075 0.500 0.649
F 0.089 0.513 0.321
F 0.248 0.550 0.895
F 0.667 0.447 0.128
F 0.323 0.084 0.011
F 0.708 0.928 0.965
F 0.182 0.472 0.072
F 0.456 0.325 0.896
Tl has 2 to 9 F at 2.51–3.26 Å; Ga has 6 F at 1.83–1.99 Å; Rh has 3 or 4 F at 2.02–2.34 Å; Tl–Rh contacts of 2.56–2.60 Å; Rh–Rh contacts of 2.48–2.49 Å.

The relaxation of S11 on the coarser k-mesh, printed by the script:
step   energy/eV  volume/Å³  force/(eV/Å)  pressure/GPa  cycles
   1  -707.79891    633.489        0.3373         0.704      23
   2  -707.77957    620.895        0.3221          1.58      14
   3   -707.8574    630.834        0.0677        -0.104      18
   4  -707.85791     630.29        0.0358         0.004      15

VASP's OSZICAR for S11, on the final 4×3×2 k-mesh:
       N       E                     dE             d eps       ncg     rms          rms(c)
DAV:   1    -0.708038927700E+03   -0.70804E+03   -0.76295E+00  9920   0.210E+01    0.434E+00
DAV:   2    -0.707868947697E+03    0.16998E+00   -0.22720E+00 10232   0.127E+01    0.290E+00
DAV:   3    -0.707867935661E+03    0.10120E-02   -0.31018E-01 13072   0.304E+00    0.229E+00
DAV:   4    -0.707867573825E+03    0.36184E-03   -0.53137E-02 13160   0.131E+00    0.225E+00
DAV:   5    -0.707863239493E+03    0.43343E-02   -0.22089E-02 13120   0.858E-01    0.185E+00
DAV:   6    -0.707859712853E+03    0.35266E-02   -0.18590E-02 12720   0.842E-01    0.539E-01
DAV:   7    -0.707856906339E+03    0.28065E-02   -0.98590E-03 12712   0.642E-01    0.138E-01
DAV:   8    -0.707857360641E+03   -0.45430E-03   -0.39801E-03 12360   0.299E-01    0.236E-01
DAV:   9    -0.707857221649E+03    0.13899E-03   -0.91461E-04 12496   0.124E-01    0.210E-01
DAV:  10    -0.707856931722E+03    0.28993E-03   -0.35715E-04 10328   0.684E-02    0.122E-01
DAV:  11    -0.707856646100E+03    0.28562E-03   -0.15495E-04  9312   0.435E-02    0.251E-02
DAV:  12    -0.707856733429E+03   -0.87329E-04   -0.50148E-05  6944   0.418E-02    0.526E-02
DAV:  13    -0.707856633023E+03    0.10041E-03   -0.24435E-05  6592   0.215E-02    0.164E-02
DAV:  14    -0.707856600037E+03    0.32986E-04   -0.89463E-06  5888   0.178E-02    0.322E-03
DAV:  15    -0.707856627756E+03   -0.27719E-04   -0.50801E-06  5712   0.132E-02    0.145E-02
DAV:  16    -0.707856600748E+03    0.27007E-04   -0.36246E-06  5712   0.121E-02    0.184E-03
DAV:  17    -0.707856600392E+03    0.35633E-06   -0.28795E-06  5552   0.976E-03
   1 F= -.70785660E+03 E0= -.70785660E+03  d E =-.416244E-28

S12, as DFT relaxed it:
P-1; a 5.636, b 6.651, c 17.252, α 82.6, β 84.9, γ 78.7
Tl 2i 0.038 0.208 0.542
Tl 2i 0.444 0.486 0.767
Tl 2i 0.351 0.873 0.945
Tl 2i 0.490 0.101 0.360
Ga 2i 0.052 0.998 0.235
Ga 1c 0.000 0.500 0.000
Ga 1h 0.500 0.500 0.500
Rh 2i 0.844 0.491 0.829
Rh 2i 0.944 0.490 0.305
F 2i 0.251 0.870 0.795
F 2i 0.222 0.195 0.178
F 2i 0.290 0.521 0.045
F 2i 0.909 0.175 0.846
F 2i 0.160 0.489 0.895
F 2i 0.925 0.787 0.982
F 2i 0.884 0.805 0.303
F 2i 0.781 0.467 0.430
F 2i 0.003 0.171 0.322
F 2i 0.291 0.480 0.422
F 2i 0.666 0.137 0.720
F 2i 0.447 0.790 0.475
Tl has 3 to 7 F at 2.55–3.07 Å; Ga has 6 F at 1.84–1.98 Å; Rh has 3 or 4 F at 2.04–2.26 Å; Tl–Rh contacts of 2.58 Å; Rh–Rh contacts of 2.51 Å.

The relaxation of S12 on the coarser k-mesh, printed by the script:
step   energy/eV  volume/Å³  force/(eV/Å)  pressure/GPa  cycles
   1  -707.79191    631.545        0.2843           0.7      26
   2   -707.7771     618.99         0.288         1.657      18
   3  -707.85238    627.437        0.0585         0.031      16
   4  -707.84568    627.701        0.0928        -0.072      15
   5  -707.85639     627.66        0.0188         0.034      12

VASP's OSZICAR for S12, on the final 4×4×2 k-mesh:
       N       E                     dE             d eps       ncg     rms          rms(c)
DAV:   1    -0.728207593947E+03   -0.72821E+03   -0.26286E+01 17336   0.439E+01    0.490E+01
DAV:   2    -0.844539948366E+03   -0.11633E+03   -0.94575E+02 18648   0.983E+01    0.838E+01
DAV:   3    -0.745103874270E+03    0.99436E+02   -0.20744E+02 19552   0.613E+01    0.627E+01
DAV:   4    -0.724669458031E+03    0.20434E+02   -0.55345E+01 18224   0.395E+01    0.438E+01
DAV:   5    -0.713342913820E+03    0.11327E+02   -0.17956E+01 16944   0.250E+01    0.188E+01
DAV:   6    -0.710178078981E+03    0.31648E+01   -0.90325E+00 18328   0.142E+01    0.111E+01
DAV:   7    -0.709141818391E+03    0.10363E+01   -0.11654E+00 17976   0.618E+00    0.842E+00
DAV:   8    -0.708839917733E+03    0.30190E+00   -0.26350E-01 18104   0.291E+00    0.748E+00
DAV:   9    -0.708708725628E+03    0.13119E+00   -0.48744E-02 16672   0.130E+00    0.687E+00
DAV:  10    -0.708030102999E+03    0.67862E+00   -0.40592E-01 18176   0.573E+00    0.490E+00
DAV:  11    -0.707969451557E+03    0.60651E-01   -0.24267E-01 17696   0.167E+00    0.359E+00
DAV:  12    -0.707888428496E+03    0.81023E-01   -0.81772E-02 18176   0.153E+00    0.260E+00
DAV:  13    -0.707885341588E+03    0.30869E-02   -0.88887E-02 18144   0.164E+00    0.197E+00
DAV:  14    -0.707878177949E+03    0.71636E-02   -0.19294E-02 18240   0.121E+00    0.111E+00
DAV:  15    -0.707874183936E+03    0.39940E-02   -0.14118E-02 18432   0.908E-01    0.117E+00
DAV:  16    -0.707866118296E+03    0.80656E-02   -0.74553E-03 18632   0.937E-01    0.871E-01
DAV:  17    -0.707864326906E+03    0.17914E-02   -0.34224E-03 17872   0.401E-01    0.980E-01
DAV:  18    -0.707861388113E+03    0.29388E-02   -0.84281E-04 16800   0.406E-01    0.810E-01
DAV:  19    -0.707857419776E+03    0.39683E-02   -0.30042E-03 17992   0.829E-01    0.416E-01
DAV:  20    -0.707856679699E+03    0.74008E-03   -0.37916E-03 18184   0.570E-01    0.119E-01
DAV:  21    -0.707856754248E+03   -0.74549E-04   -0.12789E-03 15568   0.168E-01    0.114E-01
DAV:  22    -0.707856725937E+03    0.28311E-04   -0.95166E-05 11992   0.528E-02    0.988E-02
DAV:  23    -0.707856686678E+03    0.39259E-04   -0.41636E-05  9696   0.104E-01    0.894E-02
DAV:  24    -0.707856674202E+03    0.12475E-04   -0.12590E-04 11832   0.182E-01    0.742E-02
DAV:  25    -0.707856656525E+03    0.17678E-04   -0.63968E-05 12400   0.523E-02    0.455E-02
DAV:  26    -0.707856655520E+03    0.10048E-05   -0.95700E-06  7752   0.217E-02
   1 F= -.70785666E+03 E0= -.70785666E+03  d E =-.144608E-34

S15, as DFT relaxed it:
P1; a 5.546, b 6.719, c 8.614, α 88.6, β 84.8, γ 78.3
Tl 0.047 0.988 0.511
Tl 0.230 0.723 0.034
Tl 0.073 0.357 0.241
Tl 0.939 0.402 0.834
Ga 0.602 0.042 0.985
Ga 0.541 0.512 0.494
Rh 0.667 0.996 0.359
Rh 0.448 0.014 0.630
F 0.866 0.040 0.110
F 0.309 0.038 0.881
F 0.705 0.687 0.357
F 0.393 0.327 0.626
F 0.395 0.010 0.180
F 0.782 0.050 0.787
F 0.592 0.308 0.334
F 0.503 0.703 0.659
F 0.682 0.757 0.980
F 0.516 0.323 0.993
F 0.855 0.392 0.551
F 0.244 0.625 0.417
Tl has 3 to 8 F at 2.53–3.08 Å; Ga has 6 F at 1.84–1.98 Å; Rh has 4 F at 2.05–2.44 Å; Rh–Rh contacts of 2.53 Å; Tl–Rh contacts of 2.57 Å.

The relaxation of S15 on the coarser k-mesh, printed by the script:
step   energy/eV  volume/Å³  force/(eV/Å)  pressure/GPa  cycles
   1  -353.85719    313.376        0.2866         0.802      21
   2  -353.83732    307.145        0.2917         1.905      17
   3  -353.88515     313.07        0.0338          0.03      16
   4   -353.8857    313.064        0.0047        -0.012      19

VASP's OSZICAR for S15, on the final 4×4×3 k-mesh:
       N       E                     dE             d eps       ncg     rms          rms(c)
DAV:   1    -0.353938038684E+03   -0.35394E+03   -0.36551E+00  9240   0.182E+01    0.248E+00
DAV:   2    -0.353889323816E+03    0.48715E-01   -0.78038E-01 10184   0.984E+00    0.205E+00
DAV:   3    -0.353892016613E+03   -0.26928E-02   -0.14133E-01 12288   0.276E+00    0.173E+00
DAV:   4    -0.353892854776E+03   -0.83816E-03   -0.51349E-02 11896   0.154E+00    0.170E+00
DAV:   5    -0.353889435536E+03    0.34192E-02   -0.20254E-02 11656   0.101E+00    0.109E+00
DAV:   6    -0.353887878170E+03    0.15574E-02   -0.88317E-03 12680   0.633E-01    0.225E-01
DAV:   7    -0.353887869171E+03    0.89992E-05   -0.22970E-03 12160   0.324E-01    0.135E-01
DAV:   8    -0.353887773544E+03    0.95627E-04   -0.63067E-04 12992   0.121E-01    0.138E-01
DAV:   9    -0.353887505377E+03    0.26817E-03   -0.18530E-04 10416   0.635E-02    0.311E-02
DAV:  10    -0.353887682670E+03   -0.17729E-03   -0.64818E-05  9168   0.676E-02    0.966E-02
DAV:  11    -0.353887550545E+03    0.13212E-03   -0.24272E-05  7016   0.308E-02    0.217E-02
DAV:  12    -0.353887556439E+03   -0.58939E-05   -0.74352E-06  6008   0.215E-02
   1 F= -.35388756E+03 E0= -.35388756E+03  d E =-.206760E-29

S16, as DFT relaxed it:
P1; a 5.635, b 6.925, c 8.394, α 95.0, β 93.8, γ 99.8
Tl 0.034 0.817 0.518
Tl 0.499 0.513 0.999
Tl 0.503 0.089 0.744
Tl 0.544 0.973 0.269
Ga 0.008 0.005 0.999
Ga 0.479 0.501 0.498
Rh 0.040 0.493 0.860
Rh 0.955 0.513 0.134
F 0.111 0.814 0.853
F 0.900 0.197 0.140
F 0.211 0.506 0.624
F 0.747 0.516 0.367
F 0.985 0.167 0.824
F 0.036 0.839 0.169
F 0.687 0.474 0.683
F 0.287 0.559 0.316
F 0.326 0.133 0.050
F 0.688 0.879 0.950
F 0.566 0.779 0.554
F 0.394 0.231 0.450
Tl has 4 to 7 F at 2.54–3.05 Å; Ga has 6 F at 1.85–1.93 Å; Rh has 4 F at 2.16–2.37 Å; Rh–Rh contacts of 2.38 Å.

The relaxation of S16 on the coarser k-mesh, printed by the script:
step   energy/eV  volume/Å³  force/(eV/Å)  pressure/GPa  cycles
   1  -352.96482    310.923        2.2708         3.633      25
   2  -353.01524    317.172        2.2285         2.656      16
   3  -353.47458    317.809        1.1705         1.525      17
   4  -353.64383    318.779        0.3629         0.515      17
   5  -353.66112    318.798        0.4276         0.476      16
   6  -353.68371    321.086        0.1982        -0.104      16
   7  -353.69217    320.522        0.1744         -0.06      13
   8  -353.69435    320.671        0.1373         0.051      17
   9  -353.69569    320.322          0.04        -0.017      15
  10  -353.69654    320.478        0.0284        -0.031      16
  11  -353.69653    320.427          0.01        -0.011      17

VASP's OSZICAR for S16, on the final 4×4×3 k-mesh:
       N       E                     dE             d eps       ncg     rms          rms(c)
DAV:   1     0.489048605105E+04    0.48905E+04   -0.10391E+05 14360   0.240E+03
DAV:   2     0.893124262883E+03   -0.39974E+04   -0.37442E+04 14680   0.111E+03
DAV:   3    -0.232304323415E+03   -0.11254E+04   -0.10500E+04 18480   0.603E+02
DAV:   4    -0.425648106839E+03   -0.19334E+03   -0.18404E+03 22792   0.268E+02
DAV:   5    -0.437768363061E+03   -0.12120E+02   -0.11757E+02 24136   0.761E+01
DAV:   6    -0.438394677329E+03   -0.62631E+00   -0.62165E+00 25624   0.151E+01    0.439E+01
DAV:   7    -0.354998104544E+03    0.83397E+02   -0.47707E+01 18848   0.566E+01    0.274E+01
DAV:   8    -0.353546326521E+03    0.14518E+01   -0.10629E+01 23456   0.186E+01    0.220E+01
DAV:   9    -0.353531183031E+03    0.15143E-01   -0.26752E+00 24208   0.112E+01    0.169E+01
DAV:  10    -0.353638165437E+03   -0.10698E+00   -0.49458E-01 19384   0.628E+00    0.681E+00
DAV:  11    -0.353690857343E+03   -0.52692E-01   -0.17971E-01 22232   0.317E+00    0.156E+00
DAV:  12    -0.353693586543E+03   -0.27292E-02   -0.36899E-02 25816   0.159E+00    0.797E-01
DAV:  13    -0.353695276372E+03   -0.16898E-02   -0.80892E-03 24776   0.602E-01    0.562E-01
DAV:  14    -0.353696057638E+03   -0.78127E-03   -0.23987E-03 24624   0.266E-01    0.365E-01
DAV:  15    -0.353695930711E+03    0.12693E-03   -0.11137E-03 24600   0.195E-01    0.166E-01
DAV:  16    -0.353695856655E+03    0.74056E-04   -0.35814E-04 24216   0.123E-01    0.110E-01
DAV:  17    -0.353695780869E+03    0.75786E-04   -0.14002E-04 21744   0.693E-02    0.799E-02
DAV:  18    -0.353695615328E+03    0.16554E-03   -0.75147E-05 18088   0.531E-02    0.314E-02
DAV:  19    -0.353695694554E+03   -0.79225E-04   -0.26486E-05 14200   0.435E-02    0.326E-02
DAV:  20    -0.353695677066E+03    0.17487E-04   -0.56546E-06 11480   0.181E-02    0.233E-02
DAV:  21    -0.353695675962E+03    0.11047E-05   -0.36796E-06 11160   0.188E-02
   1 F= -.35369568E+03 E0= -.35369568E+03  d E =-.915313E-43  mag=     3.9999

S17, as DFT relaxed it:
P-1; a 6.882, b 7.402, c 7.645, α 118.6, β 110.8, γ 93.9
Tl 2i 0.700 0.344 0.359
Tl 1c 0.000 0.500 0.000
Tl 1e 0.500 0.500 0.000
Ga 1a 0.000 0.000 0.000
Ga 1b 0.000 0.000 0.500
Rh 2i 0.373 0.781 0.249
F 2i 0.079 0.051 0.796
F 2i 0.086 0.295 0.633
F 2i 0.106 0.290 0.207
F 2i 0.286 0.983 0.532
F 2i 0.283 0.961 0.111
F 2i 0.487 0.641 0.414
Tl has 4 or 6 F at 2.47–3.11 Å; Ga has 6 F at 1.83–2.00 Å; Rh has 4 F at 1.98–2.28 Å; Tl–Rh contacts of 2.52–2.56 Å.

The relaxation of S17 on the coarser k-mesh, printed by the script:
step   energy/eV  volume/Å³  force/(eV/Å)  pressure/GPa  cycles
   1  -353.78749    305.438        0.3032         1.217      11
   2  -353.76975    299.367        0.2831          2.29      12
   3  -353.82782    304.902        0.0678        -0.006      17
   4  -353.82912    305.592          0.02         0.136      12
   5     -353.83    305.827        0.0223        -0.005      12
   6  -353.82993    305.752        0.0058        -0.042      14

VASP's OSZICAR for S17, on the final 4×4×4 k-mesh:
       N       E                     dE             d eps       ncg     rms          rms(c)
DAV:   1    -0.353930651125E+03   -0.35393E+03   -0.37952E+00 12792   0.176E+01    0.310E+00
DAV:   2    -0.353840598006E+03    0.90053E-01   -0.10047E+00 13736   0.111E+01    0.219E+00
DAV:   3    -0.353827868793E+03    0.12729E-01   -0.15984E-01 16784   0.324E+00    0.152E+00
DAV:   4    -0.353829653431E+03   -0.17846E-02   -0.29835E-02 17656   0.993E-01    0.137E+00
DAV:   5    -0.353830617123E+03   -0.96369E-03   -0.89009E-03 17440   0.576E-01    0.887E-01
DAV:   6    -0.353829093842E+03    0.15233E-02   -0.64829E-03 17112   0.459E-01    0.148E-01
DAV:   7    -0.353829365846E+03   -0.27200E-03   -0.15914E-03 17560   0.260E-01    0.156E-01
DAV:   8    -0.353829264126E+03    0.10172E-03   -0.39941E-04 16112   0.827E-02    0.148E-01
DAV:   9    -0.353828837773E+03    0.42635E-03   -0.20017E-04 14968   0.570E-02    0.990E-02
DAV:  10    -0.353829104860E+03   -0.26709E-03   -0.48767E-05 12512   0.440E-02    0.825E-02
DAV:  11    -0.353828988374E+03    0.11649E-03   -0.95926E-06  8720   0.192E-02    0.561E-03
DAV:  12    -0.353829068417E+03   -0.80043E-04   -0.32832E-06  8120   0.154E-02    0.545E-02
DAV:  13    -0.353829002358E+03    0.66058E-04   -0.20746E-06  8040   0.103E-02    0.516E-03
DAV:  14    -0.353829004510E+03   -0.21513E-05   -0.13358E-06  7944   0.958E-03
   1 F= -.35382900E+03 E0= -.35382900E+03  d E =-.140218-118

S25, as DFT relaxed it:
P1; a 5.514, b 6.573, c 9.195, α 93.4, β 101.5, γ 100.2
Tl 0.505 0.886 0.278
Tl 0.365 0.859 0.673
Tl 0.077 0.195 0.445
Tl 0.423 0.472 0.000
Ga 0.930 0.987 0.003
Ga 0.690 0.508 0.533
Rh 0.881 0.491 0.132
Rh 0.967 0.478 0.873
F 0.820 0.176 0.134
F 0.041 0.794 0.882
F 0.825 0.506 0.360
F 0.020 0.477 0.637
F 0.963 0.808 0.164
F 0.885 0.161 0.846
F 0.368 0.537 0.430
F 0.595 0.491 0.726
F 0.596 0.853 0.945
F 0.259 0.118 0.085
F 0.591 0.215 0.496
F 0.778 0.797 0.564
Tl has 3 to 8 F at 2.55–3.20 Å; Ga has 6 F at 1.85–1.95 Å; Rh has 3 or 4 F at 2.04–2.25 Å; Rh–Rh contacts of 2.51 Å; Tl–Rh contacts of 2.55–2.56 Å.

The relaxation of S25 on the coarser k-mesh, printed by the script:
step   energy/eV  volume/Å³  force/(eV/Å)  pressure/GPa  cycles
   1  -353.80568    320.989        0.2801         0.716      18
   2  -353.79474    314.604        0.2855         1.596      13
   3  -353.83299    319.802        0.1041        -0.026      18
   4  -353.83417    319.412        0.0756         0.023      12
   5  -353.83534    319.789        0.0174         0.073      12

VASP's OSZICAR for S25, on the final 5×4×3 k-mesh:
       N       E                     dE             d eps       ncg     rms          rms(c)
DAV:   1    -0.353904037919E+03   -0.35390E+03   -0.37115E+00 11008   0.182E+01    0.269E+00
DAV:   2    -0.353852304422E+03    0.51733E-01   -0.93131E-01 11584   0.109E+01    0.230E+00
DAV:   3    -0.353847570994E+03    0.47334E-02   -0.29825E-01 14384   0.374E+00    0.187E+00
DAV:   4    -0.353840997118E+03    0.65739E-02   -0.64736E-02 14592   0.174E+00    0.175E+00
DAV:   5    -0.353840755416E+03    0.24170E-03   -0.10783E-02 14704   0.586E-01    0.138E+00
DAV:   6    -0.353838821390E+03    0.19340E-02   -0.84177E-03 14736   0.667E-01    0.328E-01
DAV:   7    -0.353838229331E+03    0.59206E-03   -0.29257E-03 14040   0.381E-01    0.942E-02
DAV:   8    -0.353838356891E+03   -0.12756E-03   -0.60876E-04 15144   0.151E-01    0.141E-01
DAV:   9    -0.353838110254E+03    0.24664E-03   -0.20573E-04 12928   0.716E-02    0.290E-02
DAV:  10    -0.353838134711E+03   -0.24456E-04   -0.65917E-05 11008   0.455E-02    0.414E-02
DAV:  11    -0.353838064119E+03    0.70592E-04   -0.22603E-05  8168   0.263E-02    0.119E-02
DAV:  12    -0.353838057404E+03    0.67148E-05   -0.68991E-06  7248   0.210E-02    0.550E-03
DAV:  13    -0.353838058436E+03   -0.10323E-05   -0.32781E-06  6944   0.127E-02
   1 F= -.35383806E+03 E0= -.35383806E+03  d E =-.568357E-17

S873, as DFT relaxed it:
P21/c; a 5.814, b 6.165, c 10.067, α 90.0, β 123.0, γ 90.0
Tl 4e 0.252 0.007 0.745
Ga 2a 0.000 0.000 0.000
Rh 2d 0.500 0.500 0.000
F 4e 0.796 0.223 0.020
F 4e 0.744 0.705 0.486
F 4e 0.213 0.963 0.224
Tl has 12 F at 2.87–3.27 Å; Ga has 6 F at 1.90 Å; Rh has 6 F at 2.35–2.36 Å.

The relaxation of S873 on the coarser k-mesh, printed by the script:
step   energy/eV  volume/Å³  force/(eV/Å)  pressure/GPa  cycles
   1  -353.52537    303.854        0.2161         0.389      27
   2  -353.50401    297.814        0.2145         1.819      15
   3  -353.54566    302.895        0.0087         0.056      16
   4  -353.54921    302.459        0.0419        -0.061      15
   5  -353.55119    302.545        0.0184        -0.099      15

VASP's OSZICAR for S873, on the final 4×4×3 k-mesh:
       N       E                     dE             d eps       ncg     rms          rms(c)
DAV:   1     0.494351996676E+04    0.49435E+04   -0.10441E+05 11720   0.246E+03
DAV:   2     0.909197213784E+03   -0.40343E+04   -0.37851E+04 11784   0.113E+03
DAV:   3    -0.224653868151E+03   -0.11339E+04   -0.10564E+04 14784   0.607E+02
DAV:   4    -0.422962941907E+03   -0.19831E+03   -0.18736E+03 18472   0.274E+02
DAV:   5    -0.435689843157E+03   -0.12727E+02   -0.12332E+02 19328   0.771E+01
DAV:   6    -0.436392085853E+03   -0.70224E+00   -0.69622E+00 20752   0.157E+01    0.319E+01
DAV:   7    -0.351771822075E+03    0.84620E+02   -0.57292E+01 15304   0.542E+01    0.259E+01
DAV:   8    -0.353484307756E+03   -0.17125E+01   -0.67403E+00 18168   0.145E+01    0.199E+01
DAV:   9    -0.353391426987E+03    0.92881E-01   -0.43864E+00 18672   0.135E+01    0.104E+01
DAV:  10    -0.353463287336E+03   -0.71860E-01   -0.11890E+00 19800   0.608E+00    0.512E+00
DAV:  11    -0.353522661358E+03   -0.59374E-01   -0.12638E-01 16920   0.268E+00    0.239E+00
DAV:  12    -0.353547641424E+03   -0.24980E-01   -0.66559E-02 18088   0.189E+00    0.715E-01
DAV:  13    -0.353547715786E+03   -0.74362E-04   -0.12435E-02 19976   0.752E-01    0.518E-01
DAV:  14    -0.353549115897E+03   -0.14001E-02   -0.46513E-03 19072   0.422E-01    0.272E-01
DAV:  15    -0.353548974824E+03    0.14107E-03   -0.11148E-03 20552   0.150E-01    0.163E-01
DAV:  16    -0.353548822533E+03    0.15229E-03   -0.66864E-04 18264   0.173E-01    0.856E-02
DAV:  17    -0.353548809076E+03    0.13457E-04   -0.11963E-04 15352   0.500E-02    0.932E-02
DAV:  18    -0.353548873734E+03   -0.64658E-04   -0.43080E-05 12008   0.417E-02    0.142E-01
DAV:  19    -0.353548789489E+03    0.84245E-04   -0.82531E-05 15488   0.437E-02    0.582E-02
DAV:  20    -0.353548615540E+03    0.17395E-03   -0.25130E-05 10936   0.271E-02    0.571E-02
DAV:  21    -0.353548632594E+03   -0.17054E-04   -0.65296E-06  9440   0.229E-02    0.238E-02
DAV:  22    -0.353548762013E+03   -0.12942E-03   -0.53346E-06  8992   0.272E-02    0.569E-02
DAV:  23    -0.353548736353E+03    0.25660E-04   -0.26187E-06  8776   0.125E-02    0.403E-02
DAV:  24    -0.353548701350E+03    0.35003E-04   -0.13464E-06  8736   0.117E-02    0.187E-02
DAV:  25    -0.353548683542E+03    0.17807E-04   -0.80388E-07  8432   0.722E-03    0.876E-03
DAV:  26    -0.353548673786E+03    0.97567E-05   -0.59792E-07  8216   0.678E-03    0.403E-03
DAV:  27    -0.353548670931E+03    0.28546E-05   -0.44529E-07  7656   0.499E-03
   1 F= -.35354867E+03 E0= -.35354867E+03  d E =-.728714-104  mag=     4.0000
